# Local structure and the atoms' vibrations: RbCu2BO3, polymorph S1

The nominal charges in RbCu2BO3 are Rb +1, Cu +1, B +3 and O -2.

Local structure and the atoms' vibrations of polymorph S1: near contacts, from the learned potential's harmonic phonons
| Pair | Contacts in the primitive cell | Mean length (Å) | Static variance (Å²) | Thermal σ² at 20 K (Å²) | At 300 K | Range of lengths (Å) | Range of σ² at 300 K |
| --- | --- | --- | --- | --- | --- | --- | --- |
| B–O | 12 | 1.376 | 0.0004 | 0.0021 | 0.0022 | 1.357 to 1.404 | 0.0021 to 0.0024 |
| Cu–O | 16 | 1.819 | 0.0001 | 0.0021 | 0.0025 | 1.810 to 1.832 | 0.0024 to 0.0026 |
| Rb–O | 16 | 2.821 | 0.0002 | 0.0059 | 0.0169 | 2.808 to 2.833 | 0.0159 to 0.0180 |

The atoms' vibrations in S1, where β is the reduced partition function ratio for a nominal isotope one unit heavier than the element's mean mass
| Element | Kinetic energy at 300 K (meV) | Mean force constant (N/m) | 1000 ln β per mass unit at 300 K | At 600 K |
| --- | --- | --- | --- | --- |
| B | 89.24 | 623 | 165.27 | 52.62 |
| O | 61.28 | 366 | 51.20 | 15.17 |
| Cu | 42.54 | 209 | 2.26 | 0.60 |
| Rb | 39.40 | 42 | 0.28 | 0.07 |

Limits and warnings
The motion is harmonic, so the peaks are symmetric. These values have no error bar of their own.
In S1 44% of the rms force at 600 K isn't harmonic, so its values at that temperature and above are rough.
No separate long-range electric term is added to the phonons, so the splitting of longitudinal from transverse optical modes is missing at Γ and rough near it.
Neutrons are strongly absorbed by natural B, and that absorption is left out.

Wall time and hardware
The phonons, the pair distributions and the neutron spectra together, in the learned potential, for S1 (28 atoms in the cell): 12 s on one H100 and 20 CPU cores, both shared with up to five other calculations.
